# More states and competing phases in DFT: Zn3Ag2As2O9

DFT here is VASP in r²SCAN+rVV10.

S2, as DFT relaxed it:
P1; a 5.666, b 5.726, c 6.509, α 97.7, β 108.5, γ 95.2
Zn 0.055 0.957 0.897
Zn 0.312 0.588 0.681
Zn 0.794 0.344 0.598
Ag 0.678 0.778 0.327
Ag 0.171 0.527 0.130
As 0.229 0.048 0.456
As 0.640 0.260 0.047
O 0.408 0.317 0.480
O 0.011 0.636 0.746
O 0.811 0.197 0.879
O 0.441 0.025 0.049
O 0.490 0.492 0.962
O 0.842 0.380 0.301
O 0.426 0.848 0.548
O 0.033 0.923 0.203
O 0.055 0.103 0.620
Zn has 4 or 5 O at 1.92–2.12 Å; Ag has 6 O at 2.35–2.74 Å; As has 4 O at 1.68–1.73 Å.

The relaxation of S2 on the coarser k-mesh, printed by the script:
step   energy/eV  volume/Å³  force/(eV/Å)  pressure/GPa  cycles
   1  -163.86925    197.115        0.4184         1.027       9
   2  -163.85786    193.191        0.4228         2.376      13
   3  -163.88989    196.686         0.101        -0.134      14
   4  -163.88136    195.752        0.1995        -0.189      11
   5  -163.89756    196.184        0.0335         0.225      12
   6  -163.89792    196.442        0.0134          0.02      11

VASP's OSZICAR for S2, on the final 5×4×4 k-mesh:
       N       E                     dE             d eps       ncg     rms          rms(c)
DAV:   1    -0.163959809443E+03   -0.16396E+03   -0.34803E+00 12680   0.195E+01    0.215E+00
DAV:   2    -0.163900072341E+03    0.59737E-01   -0.50644E-01 13624   0.175E+01    0.908E-01
DAV:   3    -0.163901460153E+03   -0.13878E-02   -0.60275E-02 15168   0.383E+00    0.516E-01
DAV:   4    -0.163901054052E+03    0.40610E-03   -0.86568E-03 14816   0.108E+00    0.163E-01
DAV:   5    -0.163900792087E+03    0.26196E-03   -0.10224E-03 15456   0.620E-01    0.539E-02
DAV:   6    -0.163900732978E+03    0.59109E-04   -0.24402E-04 14824   0.239E-01    0.200E-02
DAV:   7    -0.163900731029E+03    0.19495E-05   -0.31527E-05 10024   0.915E-02
   1 F= -.16390073E+03 E0= -.16390073E+03  d E =-.544190E-40

S31, as DFT relaxed it:
P1; a 5.592, b 5.813, c 12.795, α 97.7, β 98.3, γ 98.9
Zn 0.373 0.408 0.583
Zn 0.094 0.779 0.662
Zn 0.609 0.904 0.533
Zn 0.752 0.682 0.069
Zn 0.591 0.235 0.162
Zn 0.134 0.383 0.030
Ag 0.579 0.292 0.879
Ag 0.648 0.767 0.793
Ag 0.069 0.876 0.387
Ag 0.111 0.246 0.270
As 0.013 0.286 0.742
As 0.225 0.866 0.948
As 0.478 0.769 0.249
As 0.808 0.383 0.453
O 0.871 0.015 0.671
O 0.264 0.863 0.821
O 0.871 0.494 0.693
O 0.984 0.284 0.870
O 0.312 0.318 0.724
O 0.389 0.739 0.610
O 0.562 0.230 0.496
O 0.351 0.142 0.014
O 0.049 0.252 0.490
O 0.364 0.489 0.183
O 0.767 0.361 0.319
O 0.334 0.979 0.202
O 0.449 0.760 0.378
O 0.767 0.843 0.219
O 0.924 0.805 0.961
O 0.831 0.378 0.084
O 0.861 0.675 0.506
O 0.384 0.667 0.000
Zn has 4 or 5 O at 1.89–2.18 Å; Ag has 4 or 5 O at 2.28–2.73 Å; As has 4 O at 1.67–1.72 Å.

The relaxation of S31 on the coarser k-mesh, printed by the script:
step   energy/eV  volume/Å³  force/(eV/Å)  pressure/GPa  cycles
   1  -327.46715    402.439        0.4738         0.951      10
   2  -327.50461    401.332        0.1247         0.062      13
   3  -327.50868    401.108        0.1662        -0.138      12
   4  -327.52553     401.52        0.0686         0.009      14
   5  -327.52653    401.286        0.0617         0.079      12
   6  -327.52925    401.343        0.0152         0.019      11

VASP's OSZICAR for S31, on the final 4×4×2 k-mesh:
       N       E                     dE             d eps       ncg     rms          rms(c)
DAV:   1    -0.327672013604E+03   -0.32767E+03   -0.83179E+00 12552   0.424E+01    0.302E+00
DAV:   2    -0.327542126584E+03    0.12989E+00   -0.14940E+00 12096   0.326E+01    0.131E+00
DAV:   3    -0.327550561015E+03   -0.84344E-02   -0.19591E-01 13344   0.731E+00    0.670E-01
DAV:   4    -0.327549740555E+03    0.82046E-03   -0.24003E-02 13336   0.308E+00    0.219E-01
DAV:   5    -0.327549662235E+03    0.78320E-04   -0.65131E-03 13728   0.110E+00    0.528E-02
DAV:   6    -0.327549872792E+03   -0.21056E-03   -0.18850E-03 10040   0.787E-01    0.321E-02
DAV:   7    -0.327549859024E+03    0.13768E-04   -0.49001E-04  9344   0.644E-01    0.169E-02
DAV:   8    -0.327549846987E+03    0.12037E-04   -0.15984E-04 10120   0.200E-01    0.672E-03
DAV:   9    -0.327549841021E+03    0.59661E-05   -0.20595E-05  6344   0.597E-02
   1 F= -.32754984E+03 E0= -.32754984E+03  d E =-.380674E-29

S4, as DFT relaxed it:
P-1; a 5.638, b 5.728, c 12.460, α 79.5, β 83.9, γ 85.7
Zn 2i 0.336 0.956 0.777
Zn 2i 0.816 0.698 0.821
Zn 2i 0.704 0.308 0.673
Ag 2i 0.706 0.867 0.541
Ag 2i 0.214 0.887 0.054
As 2i 0.307 0.408 0.892
As 2i 0.195 0.609 0.600
O 2i 0.671 0.002 0.766
O 2i 0.119 0.731 0.473
O 2i 0.153 0.209 0.845
O 2i 0.568 0.458 0.815
O 2i 0.144 0.677 0.881
O 2i 0.932 0.564 0.681
O 2i 0.323 0.833 0.642
O 2i 0.379 0.362 0.608
O 2i 0.641 0.715 0.978
Zn has 4 or 5 O at 1.91–2.15 Å; Ag has 6 O at 2.35–2.73 Å; As has 4 O at 1.68–1.72 Å.

The relaxation of S4 on the coarser k-mesh, printed by the script:
step   energy/eV  volume/Å³  force/(eV/Å)  pressure/GPa  cycles
   1   -327.6988     394.62        0.4295         0.988       9
   2  -327.67488    386.765        0.4501          2.31      14
   3  -327.74795    393.242        0.0825         0.057      14
   4  -327.74579     391.93        0.1165        -0.004      13
   5   -327.7568    392.637        0.0245          0.09      14

VASP's OSZICAR for S4, on the final 4×4×2 k-mesh:
       N       E                     dE             d eps       ncg     rms          rms(c)
DAV:   1    -0.327921232788E+03   -0.32792E+03   -0.83884E+00 12150   0.367E+01    0.318E+00
DAV:   2    -0.327760336486E+03    0.16090E+00   -0.15934E+00 12030   0.300E+01    0.124E+00
DAV:   3    -0.327769788368E+03   -0.94519E-02   -0.14428E-01 13830   0.346E+00    0.723E-01
DAV:   4    -0.327767803700E+03    0.19847E-02   -0.14777E-02 14955   0.179E+00    0.134E-01
DAV:   5    -0.327768025090E+03   -0.22139E-03   -0.45941E-03 13095   0.851E-01    0.570E-02
DAV:   6    -0.327768002379E+03    0.22711E-04   -0.64078E-04 13545   0.371E-01    0.252E-02
DAV:   7    -0.327767983278E+03    0.19100E-04   -0.13114E-04 11070   0.159E-01    0.150E-02
DAV:   8    -0.327767976756E+03    0.65225E-05   -0.18860E-05  6930   0.106E-01
   1 F= -.32776798E+03 E0= -.32776798E+03  d E =-.878697E-29

S6, as DFT relaxed it:
P-1; a 5.661, b 11.645, c 12.904, α 106.2, β 100.7, γ 96.2
Zn 2i 0.938 0.944 0.724
Zn 2i 0.301 0.822 0.828
Zn 2i 0.737 0.182 0.672
Zn 2i 0.017 0.448 0.734
Zn 2i 0.371 0.303 0.814
Zn 2i 0.686 0.685 0.693
Ag 2i 0.149 0.130 0.537
Ag 2i 0.090 0.641 0.562
Ag 2i 0.183 0.135 0.032
Ag 2i 0.057 0.629 0.055
As 2i 0.637 0.097 0.899
As 2i 0.390 0.913 0.615
As 2i 0.491 0.596 0.900
As 2i 0.471 0.404 0.599
O 2i 0.995 0.782 0.716
O 2i 0.239 0.822 0.488
O 2i 0.856 0.014 0.866
O 2i 0.602 0.185 0.813
O 2i 0.371 0.011 0.891
O 2i 0.481 0.835 0.703
O 2i 0.196 0.008 0.658
O 2i 0.665 0.994 0.614
O 2i 0.030 0.293 0.754
O 2i 0.486 0.361 0.467
O 2i 0.524 0.688 0.818
O 2i 0.601 0.465 0.861
O 2i 0.464 0.283 0.651
O 2i 0.214 0.464 0.619
O 2i 0.184 0.558 0.884
O 2i 0.732 0.506 0.669
O 2i 0.233 0.811 0.971
O 2i 0.346 0.316 0.974
Zn has 4 or 5 O at 1.90–2.23 Å; Ag has 4 to 7 O at 2.31–2.82 Å; As has 4 O at 1.67–1.73 Å.

The relaxation of S6 on the coarser k-mesh, printed by the script:
step   energy/eV  volume/Å³  force/(eV/Å)  pressure/GPa  cycles
   1  -655.30544    791.608        0.4745         0.991      10
   2    -655.386    789.715        0.0728         0.189      12
   3    -655.371    791.121        0.1268        -0.237      15
   4  -655.39709    791.194        0.0227         0.021      12

VASP's OSZICAR for S6, on the final 4×2×2 k-mesh:
       N       E                     dE             d eps       ncg     rms          rms(c)
DAV:   1    -0.655626649542E+03   -0.65563E+03   -0.14907E+01 15060   0.263E+01    0.391E+00
DAV:   2    -0.655456460387E+03    0.17019E+00   -0.20034E+00 14265   0.223E+01    0.171E+00
DAV:   3    -0.655464231259E+03   -0.77709E-02   -0.21341E-01 17235   0.408E+00    0.890E-01
DAV:   4    -0.655461245610E+03    0.29856E-02   -0.28288E-02 16515   0.158E+00    0.198E-01
DAV:   5    -0.655461606736E+03   -0.36113E-03   -0.89627E-03 14415   0.106E+00    0.638E-02
DAV:   6    -0.655461630937E+03   -0.24201E-04   -0.15907E-03 13725   0.656E-01    0.311E-02
DAV:   7    -0.655461612881E+03    0.18056E-04   -0.33584E-04 12600   0.204E-01    0.190E-02
DAV:   8    -0.655461607444E+03    0.54368E-05   -0.11344E-04 10170   0.754E-02
   1 F= -.65546161E+03 E0= -.65546161E+03  d E =-.694991E-60

S7, as DFT relaxed it:
P1; a 5.652, b 6.590, c 11.372, α 73.3, β 78.4, γ 80.0
Zn 0.055 0.651 0.477
Zn 0.696 0.951 0.322
Zn 0.375 0.273 0.100
Zn 0.011 0.132 0.958
Zn 0.648 0.468 0.840
Zn 0.440 0.814 0.595
Ag 0.776 0.495 0.136
Ag 0.618 0.464 0.397
Ag 0.867 0.032 0.664
Ag 0.567 0.918 0.919
As 0.137 0.160 0.381
As 0.195 0.767 0.182
As 0.105 0.655 0.870
As 0.345 0.278 0.677
O 0.416 0.174 0.285
O 0.717 0.750 0.479
O 0.256 0.008 0.079
O 0.887 0.766 0.213
O 0.305 0.737 0.314
O 0.349 0.585 0.107
O 0.937 0.164 0.286
O 0.037 0.366 0.443
O 0.147 0.936 0.500
O 0.384 0.724 0.787
O 0.696 0.283 0.001
O 0.292 0.534 0.594
O 0.561 0.265 0.765
O 0.092 0.186 0.769
O 0.478 0.127 0.578
O 0.908 0.657 0.775
O 0.969 0.824 0.958
O 0.167 0.403 0.958
Zn has 4 or 5 O at 1.90–2.15 Å; Ag has 4 to 7 O at 2.34–2.84 Å; As has 4 O at 1.67–1.73 Å.

The relaxation of S7 on the coarser k-mesh, printed by the script:
step   energy/eV  volume/Å³  force/(eV/Å)  pressure/GPa  cycles
   1  -327.67805    396.066         0.459         1.053       9
   2  -327.64562    388.173        0.4485         2.446      14
   3  -327.71743    395.219        0.1126        -0.009      16
   4  -327.69378    393.795        0.2663        -0.274      13
   5  -327.72882    394.491        0.0494         0.145      14
   6  -327.72609    393.911        0.0661           0.2      13
   7  -327.73148    394.459        0.0196         0.051      11

VASP's OSZICAR for S7, on the final 4×4×2 k-mesh:
       N       E                     dE             d eps       ncg     rms          rms(c)
DAV:   1    -0.327848057796E+03   -0.32785E+03   -0.75444E+00 12480   0.285E+01    0.288E+00
DAV:   2    -0.327736549698E+03    0.11151E+00   -0.10791E+00 11904   0.239E+01    0.125E+00
DAV:   3    -0.327741896443E+03   -0.53467E-02   -0.12705E-01 14304   0.458E+00    0.659E-01
DAV:   4    -0.327740096855E+03    0.17996E-02   -0.14008E-02 13776   0.285E+00    0.159E-01
DAV:   5    -0.327740188811E+03   -0.91956E-04   -0.51609E-03 13280   0.113E+00    0.472E-02
DAV:   6    -0.327740298693E+03   -0.10988E-03   -0.99553E-04 10528   0.468E-01    0.252E-02
DAV:   7    -0.327740286485E+03    0.12208E-04   -0.17484E-04  9488   0.347E-01    0.126E-02
DAV:   8    -0.327740284476E+03    0.20085E-05   -0.49981E-05  7456   0.677E-02
   1 F= -.32774028E+03 E0= -.32774028E+03  d E =-.126761E-65

S8, as DFT relaxed it:
P1; a 5.679, b 6.546, c 21.587, α 86.7, β 83.6, γ 81.2
Zn 0.842 0.004 0.623
Zn 0.279 0.722 0.560
Zn 0.485 0.215 0.745
Zn 0.600 0.211 0.883
Zn 0.035 0.990 0.806
Zn 0.159 0.416 0.994
Zn 0.298 0.478 0.125
Zn 0.719 0.202 0.065
Zn 0.964 0.693 0.246
Zn 0.090 0.738 0.376
Zn 0.520 0.461 0.310
Zn 0.724 0.953 0.494
Ag 0.960 0.476 0.712
Ag 0.816 0.521 0.588
Ag 0.578 0.657 0.975
Ag 0.557 0.761 0.846
Ag 0.420 0.932 0.216
Ag 0.263 0.971 0.085
Ag 0.193 0.192 0.466
Ag 0.056 0.259 0.339
As 0.444 0.725 0.706
As 0.322 0.209 0.603
As 0.022 0.953 0.953
As 0.073 0.449 0.854
As 0.907 0.201 0.206
As 0.773 0.680 0.109
As 0.679 0.464 0.456
As 0.565 0.948 0.353
O 0.962 0.857 0.549
O 0.248 0.411 0.554
O 0.715 0.772 0.670
O 0.326 0.939 0.746
O 0.263 0.671 0.655
O 0.423 0.999 0.560
O 0.069 0.172 0.650
O 0.514 0.522 0.757
O 0.548 0.229 0.649
O 0.700 0.091 0.804
O 0.999 0.687 0.823
O 0.134 0.732 0.991
O 0.574 0.677 0.499
O 0.202 0.994 0.887
O 0.142 0.288 0.794
O 0.831 0.398 0.903
O 0.733 0.967 0.937
O 0.306 0.418 0.901
O 0.428 0.375 0.044
O 0.681 0.892 0.065
O 0.167 0.236 0.162
O 0.819 0.414 0.249
O 0.700 0.155 0.161
O 0.878 0.472 0.066
O 0.530 0.631 0.158
O 0.989 0.000 0.256
O 0.009 0.708 0.150
O 0.203 0.598 0.300
O 0.487 0.153 0.305
O 0.752 0.259 0.505
O 0.030 0.140 0.006
O 0.488 0.417 0.406
O 0.660 0.740 0.309
O 0.316 0.909 0.402
O 0.948 0.507 0.419
O 0.792 0.967 0.398
Zn has 4 or 5 O at 1.90–2.14 Å; Ag has 4 to 7 O at 2.34–2.93 Å; As has 4 O at 1.67–1.73 Å.

The relaxation of S8 on the coarser k-mesh, printed by the script:
step   energy/eV  volume/Å³  force/(eV/Å)  pressure/GPa  cycles
   1  -655.36618    789.935        0.4524         1.009      10
   2  -655.30741    774.204        0.4386         2.398      14
   3  -655.44232    788.106        0.1316        -0.061      16
   4  -655.42659    785.646        0.2031        -0.275      13
   5   -655.4684    786.609        0.0522         0.162      14
   6  -655.46626    786.675        0.0673         0.108      12
   7  -655.47433    787.299        0.0188        -0.017      12

VASP's OSZICAR for S8, on the final 4×4×1 k-mesh:
       N       E                     dE             d eps       ncg     rms          rms(c)
DAV:   1    -0.655651273990E+03   -0.65565E+03   -0.14793E+01 12495   0.246E+01    0.389E+00
DAV:   2    -0.655487713215E+03    0.16356E+00   -0.18649E+00 11925   0.214E+01    0.174E+00
DAV:   3    -0.655494518106E+03   -0.68049E-02   -0.21377E-01 14610   0.438E+00    0.866E-01
DAV:   4    -0.655491650220E+03    0.28679E-02   -0.28921E-02 13380   0.205E+00    0.182E-01
DAV:   5    -0.655491982482E+03   -0.33226E-03   -0.84890E-03 12900   0.109E+00    0.623E-02
DAV:   6    -0.655492065261E+03   -0.82779E-04   -0.14564E-03 10770   0.617E-01    0.299E-02
DAV:   7    -0.655492065667E+03   -0.40664E-06   -0.34053E-04 10275   0.227E-01    0.177E-02
DAV:   8    -0.655492066301E+03   -0.63343E-06   -0.11970E-04  8595   0.795E-02
   1 F= -.65549207E+03 E0= -.65549207E+03  d E =-.414068E-21

S14, as DFT relaxed it:
P1; a 5.675, b 11.403, c 13.157, α 108.0, β 99.3, γ 95.4
Zn 0.431 0.240 0.820
Zn 0.805 0.126 0.929
Zn 0.216 0.485 0.774
Zn 0.471 0.758 0.837
Zn 0.829 0.608 0.916
Zn 0.177 0.981 0.782
Zn 0.432 0.248 0.317
Zn 0.794 0.124 0.427
Zn 0.207 0.492 0.272
Zn 0.474 0.763 0.336
Zn 0.820 0.613 0.418
Zn 0.164 0.989 0.282
Ag 0.640 0.420 0.632
Ag 0.364 0.180 0.551
Ag 0.615 0.930 0.654
Ag 0.394 0.676 0.543
Ag 0.646 0.426 0.131
Ag 0.357 0.162 0.045
Ag 0.559 0.953 0.154
Ag 0.389 0.690 0.048
As 0.123 0.409 0.999
As 0.887 0.203 0.706
As 0.977 0.903 0.998
As 0.915 0.695 0.704
As 0.120 0.410 0.499
As 0.892 0.216 0.211
As 0.102 0.912 0.501
As 0.904 0.707 0.205
O 0.479 0.088 0.849
O 0.754 0.110 0.578
O 0.344 0.325 0.960
O 0.064 0.489 0.911
O 0.875 0.315 0.998
O 0.940 0.113 0.786
O 0.687 0.298 0.753
O 0.254 0.507 0.625
O 0.162 0.290 0.718
O 0.492 0.603 0.861
O 0.805 0.617 0.572
O 0.201 0.001 0.633
O 0.037 0.999 0.923
O 0.084 0.768 0.951
O 0.929 0.583 0.762
O 0.718 0.793 0.750
O 0.671 0.870 0.984
O 0.193 0.791 0.737
O 0.484 0.087 0.329
O 0.760 0.126 0.083
O 0.343 0.328 0.457
O 0.063 0.495 0.415
O 0.877 0.314 0.500
O 0.955 0.132 0.294
O 0.694 0.313 0.257
O 0.249 0.510 0.125
O 0.167 0.300 0.218
O 0.486 0.605 0.358
O 0.797 0.625 0.073
O 0.133 0.985 0.124
O 0.053 0.011 0.427
O 0.348 0.846 0.467
O 0.936 0.604 0.274
O 0.698 0.802 0.246
O 0.855 0.808 0.478
O 0.178 0.800 0.234
Zn has 4 or 5 O at 1.89–2.16 Å; Ag has 5 or 6 O at 2.35–2.88 Å; As has 4 O at 1.67–1.74 Å.

The relaxation of S14 on the coarser k-mesh, printed by the script:
step   energy/eV  volume/Å³  force/(eV/Å)  pressure/GPa  cycles
   1  -655.16529    792.725        0.4528         1.003      10
   2  -655.10954    776.947        0.4319         2.405      14
   3  -655.23472     789.92          0.14        -0.014      15
   4  -655.23694     789.11        0.2287         -0.26      12
   5   -655.2701    789.865        0.0602         0.076      14
   6  -655.26925    789.997        0.0704         0.061      13
   7  -655.27534    789.623        0.0378        -0.014      13

VASP's OSZICAR for S14, on the final 4×2×2 k-mesh:
       N       E                     dE             d eps       ncg     rms          rms(c)
DAV:   1    -0.655463827573E+03   -0.65546E+03   -0.14804E+01 15030   0.238E+01    0.390E+00
DAV:   2    -0.655289374036E+03    0.17445E+00   -0.19285E+00 14250   0.213E+01    0.174E+00
DAV:   3    -0.655296666672E+03   -0.72926E-02   -0.20798E-01 17370   0.397E+00    0.887E-01
DAV:   4    -0.655293908571E+03    0.27581E-02   -0.28610E-02 17025   0.137E+00    0.193E-01
DAV:   5    -0.655294306517E+03   -0.39795E-03   -0.86263E-03 14340   0.105E+00    0.625E-02
DAV:   6    -0.655294279018E+03    0.27499E-04   -0.15297E-03 13740   0.695E-01    0.294E-02
DAV:   7    -0.655294268648E+03    0.10370E-04   -0.33369E-04 12975   0.185E-01    0.183E-02
DAV:   8    -0.655294258400E+03    0.10248E-04   -0.10431E-04 10035   0.737E-02
   1 F= -.65529426E+03 E0= -.65529426E+03  d E =-.109246E-23

S3, as DFT relaxed it:
P21; a 9.088, b 9.534, c 9.712, α 90.0, β 92.1, γ 90.0
Zn 2a 0.063 0.519 0.509
Zn 2a 0.458 0.509 0.012
Zn 2a 0.844 0.497 0.732
Zn 2a 0.205 0.552 0.787
Zn 2a 0.513 0.210 0.261
Zn 2a 0.107 0.262 0.765
Ag 2a 0.484 0.842 0.282
Ag 2a 0.811 0.419 0.131
Ag 2a 0.904 0.873 0.787
Ag 2a 0.560 0.058 0.619
As 2a 0.265 0.238 0.489
As 2a 0.768 0.333 0.435
As 2a 0.696 0.722 0.972
As 2a 0.182 0.691 0.099
O 2a 0.213 0.657 0.586
O 2a 0.882 0.644 0.567
O 2a 0.540 0.812 0.924
O 2a 0.218 0.864 0.118
O 2a 0.920 0.418 0.383
O 2a 0.241 0.407 0.432
O 2a 0.330 0.593 0.148
O 2a 0.647 0.591 0.076
O 2a 0.716 0.733 0.336
O 2a 0.271 0.868 0.400
O 2a 0.243 0.166 0.181
O 2a 0.871 0.175 0.070
O 2a 0.954 0.130 0.799
O 2a 0.181 0.332 0.951
O 2a 0.426 0.171 0.438
O 2a 0.629 0.378 0.322
O 2a 0.952 0.946 0.299
O 2a 0.586 0.039 0.180
Zn has 4 or 5 O at 1.92–2.19 Å; Ag has 3 to 5 O at 2.27–2.72 Å; As has 4 O at 1.68–1.71 Å; Ag–Ag contacts of 2.72 Å.

The relaxation of S3 on the coarser k-mesh, printed by the script:
step   energy/eV  volume/Å³  force/(eV/Å)  pressure/GPa  cycles
   1  -655.04039    846.384        0.4839         0.813      10
   2  -655.02854    829.568        0.4627         2.174      15
   3  -655.15275    840.992        0.1054        -0.018      15
   4  -655.15436    839.908        0.0843        -0.018      14
   5  -655.16672    841.007        0.0356        -0.012      13

VASP's OSZICAR for S3, on the final 3×3×3 k-mesh:
       N       E                     dE             d eps       ncg     rms          rms(c)
DAV:   1    -0.655312584988E+03   -0.65531E+03   -0.14648E+01 12570   0.261E+01    0.385E+00
DAV:   2    -0.655165989893E+03    0.14660E+00   -0.19210E+00 11835   0.227E+01    0.174E+00
DAV:   3    -0.655173854885E+03   -0.78650E-02   -0.24720E-01 14460   0.627E+00    0.858E-01
DAV:   4    -0.655172034940E+03    0.18199E-02   -0.32841E-02 12765   0.282E+00    0.243E-01
DAV:   5    -0.655172238984E+03   -0.20404E-03   -0.98679E-03 12750   0.762E-01    0.636E-02
DAV:   6    -0.655172400137E+03   -0.16115E-03   -0.15537E-03 10350   0.600E-01    0.326E-02
DAV:   7    -0.655172420618E+03   -0.20481E-04   -0.27397E-04 10770   0.268E-01    0.166E-02
DAV:   8    -0.655172413102E+03    0.75164E-05   -0.93388E-05  8415   0.779E-02
   1 F= -.65517241E+03 E0= -.65517241E+03  d E =-.459153E-21

S9, as DFT relaxed it:
Pc; a 8.176, b 9.901, c 12.772, α 90.0, β 128.0, γ 90.0
Zn 2a 0.240 0.774 0.941
Zn 2a 0.855 0.781 0.584
Zn 2a 0.174 0.279 0.934
Zn 2a 0.808 0.267 0.578
Zn 2a 0.026 0.545 0.744
Zn 2a 0.011 0.037 0.762
Ag 2a 0.684 0.672 0.259
Ag 2a 0.363 0.837 0.766
Ag 2a 0.393 0.829 0.250
Ag 2a 0.589 0.652 0.730
As 2a 0.489 0.962 0.550
As 2a 0.909 0.973 0.970
As 2a 0.076 0.538 0.019
As 2a 0.520 0.521 0.444
O 2a 0.735 0.152 0.429
O 2a 0.388 0.162 0.087
O 2a 0.544 0.532 0.324
O 2a 0.247 0.665 0.072
O 2a 0.688 0.373 0.074
O 2a 0.800 0.131 0.927
O 2a 0.472 0.119 0.594
O 2a 0.105 0.733 0.759
O 2a 0.170 0.621 0.566
O 2a 0.542 0.361 0.501
O 2a 0.742 0.932 0.626
O 2a 0.032 0.937 0.905
O 2a 0.953 0.565 0.087
O 2a 0.275 0.571 0.382
O 2a 0.915 0.543 0.850
O 2a 0.084 0.027 0.637
O 2a 0.345 0.046 0.883
O 2a 0.942 0.224 0.760
Zn has 4 or 5 O at 1.91–2.18 Å; Ag has 5 O at 2.26–2.72 Å; As has 4 O at 1.67–1.71 Å.

The relaxation of S9 on the coarser k-mesh, printed by the script:
step   energy/eV  volume/Å³  force/(eV/Å)  pressure/GPa  cycles
   1    -655.205    824.962        0.4477         0.872      12
   2  -655.20485    808.565        0.4325          2.35      15
   3  -655.34476     816.16        0.1346         0.327      13
   4  -655.31338    813.163        0.2969        -0.104      13
   5  -655.35957    815.146        0.0496         0.074      12
   6  -655.36294    815.783        0.0619        -0.142      12
   7  -655.36643     814.97        0.0621         0.017      12
   8  -655.36674    815.159        0.0413          0.02      12
   9  -655.36823    815.123        0.0156         0.019      12

VASP's OSZICAR for S9, on the final 3×3×3 k-mesh:
       N       E                     dE             d eps       ncg     rms          rms(c)
DAV:   1    -0.655516041167E+03   -0.65552E+03   -0.14481E+01 12540   0.224E+01    0.382E+00
DAV:   2    -0.655372119790E+03    0.14392E+00   -0.17910E+00 12000   0.196E+01    0.175E+00
DAV:   3    -0.655377828693E+03   -0.57089E-02   -0.19444E-01 14580   0.468E+00    0.865E-01
DAV:   4    -0.655375458980E+03    0.23697E-02   -0.28143E-02 13935   0.175E+00    0.196E-01
DAV:   5    -0.655375869413E+03   -0.41043E-03   -0.91221E-03 12630   0.103E+00    0.694E-02
DAV:   6    -0.655375891225E+03   -0.21812E-04   -0.16135E-03 11025   0.676E-01    0.316E-02
DAV:   7    -0.655375876634E+03    0.14591E-04   -0.33360E-04 10320   0.226E-01    0.193E-02
DAV:   8    -0.655375883320E+03   -0.66855E-05   -0.10578E-04  8490   0.846E-02
   1 F= -.65537588E+03 E0= -.65537588E+03  d E =-.700767E-45

S12, as DFT relaxed it:
P1; a 5.766, b 11.308, c 12.741, α 98.2, β 96.8, γ 98.0
Zn 0.972 0.060 0.606
Zn 0.480 0.945 0.667
Zn 0.602 0.197 0.531
Zn 0.467 0.810 0.107
Zn 0.974 0.693 0.165
Zn 0.094 0.947 0.034
Zn 0.156 0.577 0.601
Zn 0.498 0.438 0.674
Zn 0.610 0.705 0.534
Zn 0.470 0.314 0.111
Zn 0.977 0.193 0.166
Zn 0.097 0.448 0.032
Ag 0.093 0.168 0.912
Ag 0.492 0.203 0.807
Ag 0.570 0.920 0.407
Ag 0.979 0.958 0.304
Ag 0.086 0.667 0.905
Ag 0.506 0.704 0.807
Ag 0.612 0.439 0.431
Ag 0.985 0.448 0.301
As 0.993 0.339 0.742
As 0.593 0.993 0.950
As 0.488 0.092 0.239
As 0.084 0.750 0.446
As 0.990 0.843 0.740
As 0.597 0.494 0.952
As 0.486 0.592 0.243
As 0.100 0.245 0.450
O 0.559 0.346 0.968
O 0.638 0.054 0.588
O 0.346 0.810 0.525
O 0.371 0.060 0.996
O 0.012 0.355 0.876
O 0.701 0.313 0.688
O 0.120 0.217 0.703
O 0.145 0.960 0.693
O 0.617 0.019 0.824
O 0.061 0.097 0.466
O 0.133 0.802 0.087
O 0.859 0.560 0.028
O 0.865 0.820 0.491
O 0.521 0.114 0.372
O 0.196 0.066 0.188
O 0.614 0.969 0.200
O 0.639 0.713 0.197
O 0.116 0.775 0.321
O 0.557 0.845 0.966
O 0.491 0.572 0.598
O 0.366 0.310 0.524
O 0.372 0.561 0.994
O 0.017 0.866 0.873
O 0.701 0.820 0.686
O 0.107 0.715 0.707
O 0.151 0.460 0.704
O 0.634 0.519 0.827
O 0.015 0.602 0.460
O 0.137 0.306 0.092
O 0.857 0.059 0.026
O 0.880 0.313 0.498
O 0.505 0.614 0.376
O 0.196 0.566 0.189
O 0.619 0.471 0.206
O 0.641 0.212 0.193
O 0.117 0.270 0.323
Zn has 4 or 5 O at 1.89–2.21 Å; Ag has 4 to 6 O at 2.30–2.88 Å; As has 4 O at 1.66–1.73 Å.

The relaxation of S12 on the coarser k-mesh, printed by the script:
step   energy/eV  volume/Å³  force/(eV/Å)  pressure/GPa  cycles
   1  -655.00467    809.001        0.4724         0.963       9
   2  -654.95299    794.163        0.4667         2.247      14
   3  -655.06609    806.376        0.1821         0.002      15
   4  -655.10062    805.739        0.1353        -0.221      15
   5  -655.11107    805.868        0.0694         0.078      13
   6  -655.10965      806.5        0.0687         0.032      13
   7  -655.11479     806.23        0.0337        -0.039      12

VASP's OSZICAR for S12, on the final 4×2×2 k-mesh:
       N       E                     dE             d eps       ncg     rms          rms(c)
DAV:   1    -0.655393066373E+03   -0.65539E+03   -0.14508E+01 14970   0.218E+01    0.383E+00
DAV:   2    -0.655237193213E+03    0.15587E+00   -0.17895E+00 14370   0.201E+01    0.174E+00
DAV:   3    -0.655243642349E+03   -0.64491E-02   -0.20428E-01 17250   0.453E+00    0.858E-01
DAV:   4    -0.655240849199E+03    0.27932E-02   -0.26054E-02 16710   0.220E+00    0.195E-01
DAV:   5    -0.655241119127E+03   -0.26993E-03   -0.85371E-03 15780   0.106E+00    0.604E-02
DAV:   6    -0.655241224595E+03   -0.10547E-03   -0.13987E-03 13350   0.543E-01    0.304E-02
DAV:   7    -0.655241222657E+03    0.19376E-05   -0.30831E-04 12375   0.225E-01    0.184E-02
DAV:   8    -0.655241230732E+03   -0.80748E-05   -0.92830E-05  9870   0.740E-02
   1 F= -.65524123E+03 E0= -.65524123E+03  d E =-.249499E-18

S22, as DFT relaxed it:
Pnma; a 9.903, b 10.303, c 7.876, α 90.0, β 90.0, γ 90.0
Zn 8d 0.984 0.929 0.712
Zn 4c 0.213 0.750 0.746
Ag 4c 0.103 0.250 0.585
Ag 4c 0.892 0.250 0.806
As 8d 0.786 0.533 0.055
O 8d 0.602 0.425 0.709
O 8d 0.622 0.931 0.095
O 8d 0.827 0.610 0.872
O 8d 0.198 0.629 0.961
O 4c 0.473 0.250 0.167
Zn has 4 or 5 O at 1.92–2.11 Å; Ag has 5 or 6 O at 2.37–2.76 Å; As has 4 O at 1.68–1.70 Å; Ag–Ag contacts of 2.72 Å.

The relaxation of S22 on the coarser k-mesh, printed by the script:
step   energy/eV  volume/Å³  force/(eV/Å)  pressure/GPa  cycles
   1  -654.92274    820.307         0.402         0.832       8
   2  -654.92856    804.339        0.3875         2.265      14
   3  -655.08489    806.358        0.1665         0.886      13
   4  -655.12131    807.418        0.0866         0.099      15
   5  -655.12903    808.404        0.0791        -0.492      13
   6  -655.14419    806.251        0.0655        -0.177      13
   7    -655.148    805.207        0.0361        -0.026      13
   8  -655.14287    802.837        0.0421        -0.085      12
   9   -655.1481    803.629        0.0262        -0.059      13

VASP's OSZICAR for S22, on the final 3×3×3 k-mesh:
       N       E                     dE             d eps       ncg     rms          rms(c)
DAV:   1    -0.655341922592E+03   -0.65534E+03   -0.14964E+01 10035   0.265E+01    0.399E+00
DAV:   2    -0.655153654542E+03    0.18827E+00   -0.20780E+00  9555   0.220E+01    0.172E+00
DAV:   3    -0.655162763312E+03   -0.91088E-02   -0.21147E-01 11685   0.387E+00    0.897E-01
DAV:   4    -0.655160031767E+03    0.27315E-02   -0.29925E-02 10875   0.101E+00    0.195E-01
DAV:   5    -0.655160284779E+03   -0.25301E-03   -0.68477E-03  8700   0.789E-01    0.652E-02
DAV:   6    -0.655160219714E+03    0.65065E-04   -0.13000E-03  9225   0.658E-01    0.271E-02
DAV:   7    -0.655160203485E+03    0.16229E-04   -0.28802E-04  8310   0.161E-01    0.168E-02
DAV:   8    -0.655160174134E+03    0.29351E-04   -0.73739E-05  6525   0.779E-02    0.560E-03
DAV:   9    -0.655160160647E+03    0.13488E-04   -0.19781E-05  4650   0.606E-02
   1 F= -.65516016E+03 E0= -.65516016E+03  d E =-.452641E-81

S29, as DFT relaxed it:
Pccn; a 7.822, b 10.124, c 10.024, α 90.0, β 90.0, γ 90.0
Zn 8e 0.797 0.433 0.495
Zn 4d 0.750 0.250 0.733
Ag 8e 0.928 0.729 0.992
As 8e 0.472 0.011 0.770
O 8e 0.823 0.941 0.615
O 8e 0.442 0.437 0.109
O 8e 0.653 0.088 0.822
O 8e 0.510 0.154 0.237
O 4d 0.250 0.750 0.462
Zn has 4 or 5 O at 1.94–2.11 Å; Ag has 4 O at 2.27–2.55 Å; As has 4 O at 1.68–1.72 Å.

The relaxation of S29 on the coarser k-mesh, printed by the script:
step   energy/eV  volume/Å³  force/(eV/Å)  pressure/GPa  cycles
   1  -654.56104    846.384        0.4654         0.848       8
   2  -654.60522    833.438         0.445         1.889      13
   3  -654.70842    829.671        0.3569         1.709      12
   4  -654.77787    826.982        0.2791         1.379      12
   5  -654.84484    829.492         0.082         0.577      13
   6  -654.87808    830.464        0.1198        -0.134      14
   7  -654.89469    828.847        0.1548        -0.349      13
   8    -654.917    827.598        0.2476        -0.656      13
   9  -654.93537    825.334        0.3238        -0.973      13
  10  -654.96707    821.769        0.3435        -1.022      13
  11  -654.99894    817.566        0.3555        -1.007      13
  12  -655.03674    812.222        0.3319        -0.921      13
  13   -655.0862    805.805        0.3063        -0.743      14
  14  -655.13357     795.51        0.2816         0.272      13
  15  -655.17904    793.901        0.2051         0.334      12
  16  -655.19768    797.684        0.1041         0.017      12
  17  -655.19297    791.899        0.1586        -0.073      13
  18  -655.20296    793.044        0.1031         0.388      12
  19  -655.21621    791.868        0.0617         0.141      12
  20  -655.21381    795.129        0.1052        -0.112      13
  21  -655.22409    793.885        0.0204         0.099      14

VASP's OSZICAR for S29, on the final 3×3×3 k-mesh:
       N       E                     dE             d eps       ncg     rms          rms(c)
DAV:   1    -0.655406043374E+03   -0.65541E+03   -0.14916E+01 10005   0.262E+01    0.396E+00
DAV:   2    -0.655224330132E+03    0.18171E+00   -0.20350E+00  9495   0.220E+01    0.172E+00
DAV:   3    -0.655233236566E+03   -0.89064E-02   -0.21694E-01 11670   0.393E+00    0.894E-01
DAV:   4    -0.655230482243E+03    0.27543E-02   -0.30623E-02 10965   0.101E+00    0.200E-01
DAV:   5    -0.655230792122E+03   -0.30988E-03   -0.75920E-03  8955   0.830E-01    0.676E-02
DAV:   6    -0.655230706934E+03    0.85188E-04   -0.15729E-03  9345   0.741E-01    0.279E-02
DAV:   7    -0.655230700961E+03    0.59740E-05   -0.34701E-04  8685   0.156E-01    0.185E-02
DAV:   8    -0.655230668168E+03    0.32792E-04   -0.54565E-05  6180   0.778E-02    0.519E-03
DAV:   9    -0.655230661870E+03    0.62985E-05   -0.31453E-05  4875   0.588E-02
   1 F= -.65523066E+03 E0= -.65523066E+03  d E =-.120903E-79

ZnAgAsO4, as DFT relaxed it:
P-1; a 5.459, b 5.691, c 6.471, α 72.2, β 88.5, γ 63.9
Zn 2i 0.202 0.743 0.210
Ag 2i 0.454 0.969 0.722
As 2i 0.853 0.376 0.270
O 2i 0.930 0.165 0.112
O 2i 0.863 0.592 0.679
O 2i 0.260 0.769 0.506
O 2i 0.416 0.311 0.868
Zn has 5 O at 2.00–2.09 Å; Ag has 6 O at 2.34–2.72 Å; As has 4 O at 1.69–1.71 Å.

The relaxation of ZnAgAsO4 on the coarser k-mesh, printed by the script:
step   energy/eV  volume/Å³  force/(eV/Å)  pressure/GPa  cycles
   1  -146.89043    171.169        0.4026         1.326       8
   2  -146.88051    167.762        0.4065         2.488      14
   3  -146.91586     170.93        0.0632        -0.039      16
   4    -146.917    170.388        0.0207         0.097      13
   5  -146.91696     170.48        0.0181         0.021      12

VASP's OSZICAR for ZnAgAsO4, on the final 5×5×4 k-mesh:
       N       E                     dE             d eps       ncg     rms          rms(c)
DAV:   1    -0.146952568954E+03   -0.14695E+03   -0.29827E+00 13224   0.185E+01    0.191E+00
DAV:   2    -0.146918764724E+03    0.33804E-01   -0.38042E-01 14520   0.152E+01    0.916E-01
DAV:   3    -0.146917833541E+03    0.93118E-03   -0.43880E-02 17288   0.350E+00    0.420E-01
DAV:   4    -0.146917421773E+03    0.41177E-03   -0.41106E-03 15472   0.644E-01    0.141E-01
DAV:   5    -0.146917282583E+03    0.13919E-03   -0.77102E-04 15240   0.249E-01    0.237E-02
DAV:   6    -0.146917290667E+03   -0.80840E-05   -0.71207E-05 15160   0.877E-02    0.138E-02
DAV:   7    -0.146917294515E+03   -0.38486E-05   -0.79678E-06  8184   0.351E-02
   1 F= -.14691729E+03 E0= -.14691729E+03  d E =-.173894E-53

Zn3As2O8, as DFT relaxed it:
P21/c; a 6.599, b 8.789, c 10.917, α 90.0, β 93.5, γ 90.0
Zn 4e 0.245 0.148 0.136
Zn 4e 0.618 0.024 0.384
Zn 4e 0.916 0.288 0.424
As 4e 0.416 0.127 0.866
As 4e 0.893 0.060 0.648
O 4e 0.874 0.455 0.302
O 4e 0.476 0.557 0.359
O 4e 0.674 0.504 0.077
O 4e 0.336 0.335 0.217
O 4e 0.077 0.568 0.118
O 4e 0.606 0.247 0.909
O 4e 0.948 0.240 0.609
O 4e 0.215 0.154 0.954
Zn has 5 O at 1.94–2.19 Å; As has 4 O at 1.67–1.71 Å.

The relaxation of Zn3As2O8 on the coarser k-mesh, printed by the script:
step   energy/eV  volume/Å³  force/(eV/Å)  pressure/GPa  cycles
   1  -481.50765    644.582        0.1314        -1.646      10
   2  -481.61238    631.294        0.1257        -0.159      13
   3  -481.57882    629.241        0.1118         0.359      14
   4  -481.62565    631.403        0.0631         0.191      14
   5   -481.6326     631.94        0.0178         0.026      12

VASP's OSZICAR for Zn3As2O8, on the final 4×3×2 k-mesh:
       N       E                     dE             d eps       ncg     rms          rms(c)
DAV:   1    -0.481852063438E+03   -0.48185E+03   -0.12411E+01 10815   0.382E+01    0.360E+00
DAV:   2    -0.481653696485E+03    0.19837E+00   -0.23842E+00 10065   0.313E+01    0.136E+00
DAV:   3    -0.481671346152E+03   -0.17650E-01   -0.26526E-01 11820   0.704E+00    0.737E-01
DAV:   4    -0.481668078480E+03    0.32677E-02   -0.33748E-02 11490   0.458E+00    0.273E-01
DAV:   5    -0.481667712089E+03    0.36639E-03   -0.10611E-02 11010   0.878E-01    0.711E-02
DAV:   6    -0.481668004653E+03   -0.29256E-03   -0.27649E-03  8250   0.936E-01    0.386E-02
DAV:   7    -0.481667950742E+03    0.53911E-04   -0.74642E-04  8955   0.554E-01    0.147E-02
DAV:   8    -0.481667935537E+03    0.15204E-04   -0.12047E-04  8490   0.128E-01
   1 F= -.48166794E+03 E0= -.48166794E+03  d E =-.399561E-36

ZnAg2O2, as DFT relaxed it:
P43212; a 5.918, b 5.918, c 7.970, α 90.0, β 90.0, γ 90.0
Zn 4a 0.285 0.285 0.500
Ag 8b 0.503 0.755 0.624
O 8b 0.255 0.617 0.457
Zn has 4 O at 1.94–2.00 Å; Ag has 2 O at 2.14–2.15 Å.

The relaxation of ZnAg2O2 on the coarser k-mesh, printed by the script:
step   energy/eV  volume/Å³  force/(eV/Å)  pressure/GPa  cycles
   1  -245.13557    282.132        0.1088        -0.859       9
   2  -245.16214    278.813         0.023        -0.091      12
   3  -245.16354    278.717        0.0073         0.127      12
   4  -245.16355    279.138        0.0105        -0.044      13

VASP's OSZICAR for ZnAg2O2, on the final 4×4×3 k-mesh:
       N       E                     dE             d eps       ncg     rms          rms(c)
DAV:   1    -0.245292380831E+03   -0.24529E+03   -0.52089E+00  5968   0.339E+01    0.264E+00
DAV:   2    -0.245164340411E+03    0.12804E+00   -0.10157E+00  6072   0.273E+01    0.106E+00
DAV:   3    -0.245171047182E+03   -0.67068E-02   -0.12078E-01  7072   0.482E+00    0.671E-01
DAV:   4    -0.245169615987E+03    0.14312E-02   -0.13421E-02  6384   0.132E+00    0.219E-01
DAV:   5    -0.245169192009E+03    0.42398E-03   -0.21179E-03  6168   0.868E-01    0.498E-02
DAV:   6    -0.245169195323E+03   -0.33132E-05   -0.64859E-04  5848   0.687E-01    0.265E-02
DAV:   7    -0.245169223775E+03   -0.28453E-04   -0.12569E-04  5648   0.769E-02    0.152E-02
DAV:   8    -0.245169214605E+03    0.91705E-05   -0.34212E-05  3224   0.181E-01    0.378E-03
DAV:   9    -0.245169214770E+03   -0.16508E-06   -0.59471E-06  2376   0.311E-02
   1 F= -.24516921E+03 E0= -.24516921E+03  d E =-.852195E-13

AgAsO3, as DFT relaxed it:
R-3; a 4.891, b 4.891, c 17.083, α 90.0, β 90.0, γ 120.0
Ag 6c 0.000 0.000 0.146
As 6c 0.333 0.667 0.002
O 18f 0.385 0.004 0.061
Ag has 6 O at 2.37–2.64 Å; As has 6 O at 1.83–1.86 Å.

The relaxation of AgAsO3 on the coarser k-mesh, printed by the script:
step   energy/eV  volume/Å³  force/(eV/Å)  pressure/GPa  cycles
   1  -111.05572    119.354        0.0525        -1.405       8
   2  -111.06407    117.964        0.0086         -0.03      11

VASP's OSZICAR for AgAsO3, on the final 6×6×4 k-mesh:
       N       E                     dE             d eps       ncg     rms          rms(c)
DAV:   1    -0.111078133558E+03   -0.11108E+03   -0.24936E+00  9108   0.160E+01    0.158E+00
DAV:   2    -0.111067237562E+03    0.10896E-01   -0.19568E-01 11072   0.544E+00    0.924E-01
DAV:   3    -0.111065434751E+03    0.18028E-02   -0.33240E-02 10676   0.188E+00    0.336E-01
DAV:   4    -0.111065286259E+03    0.14849E-03   -0.71692E-03 11608   0.124E+00    0.137E-01
DAV:   5    -0.111065069705E+03    0.21655E-03   -0.97098E-04 11253   0.460E-01    0.287E-02
DAV:   6    -0.111065087724E+03   -0.18019E-04   -0.11073E-04 10008   0.100E-01    0.212E-02
DAV:   7    -0.111065089055E+03   -0.13313E-05   -0.66903E-06  7042   0.365E-02
   1 F= -.11106509E+03 E0= -.11106509E+03  d E =-.898855E-13

Ag2O, as DFT relaxed it:
Pn-3m (origin choice 1); a 4.728, b 4.728, c 4.728, α 90.0, β 90.0, γ 90.0
Ag 4c 0.250 0.250 0.750
O 2a 0.000 0.000 0.000
Ag has 2 O at 2.05 Å.

The relaxation of Ag2O on the coarser k-mesh, printed by the script:
step  energy/eV  volume/Å³  force/(eV/Å)  pressure/GPa  cycles
   1  -87.39043    108.098             0        -1.761       8
   2  -87.40432    105.951             0        -0.073      11
   3  -87.40377    105.719             0         0.078      12

VASP's OSZICAR for Ag2O, on the final 5×5×5 k-mesh:
       N       E                     dE             d eps       ncg     rms          rms(c)
DAV:   1    -0.874570152052E+02   -0.87457E+02   -0.18043E+00  1808   0.119E+01    0.171E+00
DAV:   2    -0.874097904775E+02    0.47225E-01   -0.22525E-01  2240   0.455E+00    0.825E-01
DAV:   3    -0.874086762492E+02    0.11142E-02   -0.39558E-03  1776   0.664E-01    0.451E-01
DAV:   4    -0.874074291465E+02    0.12471E-02   -0.25612E-03  2000   0.520E-01    0.476E-02
DAV:   5    -0.874074513337E+02   -0.22187E-04   -0.91729E-05  2048   0.875E-02    0.243E-02
DAV:   6    -0.874074704876E+02   -0.19154E-04   -0.16539E-05  2064   0.292E-02    0.368E-03
DAV:   7    -0.874074700305E+02    0.45709E-06   -0.76176E-07  1040   0.951E-03
   1 F= -.87407470E+02 E0= -.87407470E+02  d E =-.153114E-10
